# A pull to the peak of the stress for S41: Zr5Se4Xe12N24Cl12

Its self-consistent runs, the preliminary ones and those for corrections included. Energies and band edges depend on the cutoff and k-points, and different programs and functionals share no zero. A gap that is reported also takes in k-points off these meshes
| Program | Functional | Cutoff (eV) | Cell | Å³/atom | k-points | Energy (eV) | Band edges on its mesh (eV) | Pressure (GPa) | Largest force (eV/Å) |
| --- | --- | --- | --- | --- | --- | --- | --- | --- | --- |
| Our DFT code | r2scan+rvv10 | 500 | Zr5N24Xe12Se4Cl12 | 31.596 | 6 | −130077.03148 | 0.2071 2.3525 | −0.000 | 0.0001 |
| Our DFT code | r2scan+rvv10 | 500 | Zr5N24Xe12Se4Cl12 | 31.596 | 18 | −130077.03151 | 0.2247 2.3520 | −0.000 | 0.0002 |
| Our DFT code | r2scan+rvv10 | 500 | Zr5N24Xe12Se4Cl12 | 31.734 | 7 | −130077.02793 | 0.1717 2.3394 | −0.021 | 0.0004 |
| Our DFT code | r2scan+rvv10 | 500 | Zr5N24Xe12Se4Cl12 | 32.052 | 7 | −130077.01898 | 0.1015 2.2813 | −0.096 | 0.0002 |
| Our DFT code | r2scan+rvv10 | 500 | Zr5N24Xe12Se4Cl12 | 32.052 | 7 | −130077.02364 | 0.0929 2.2641 | −0.063 | 0.0010 |
| Our DFT code | r2scan+rvv10 | 500 | Zr5N24Xe12Se4Cl12 | 31.732 | 7 | −130077.02745 | 0.1652 2.3369 | −0.018 | 0.0005 |
| Our DFT code | r2scan+rvv10 | 500 | Zr5N24Xe12Se4Cl12 | 31.732 | 7 | −130077.02646 | 0.1723 2.3395 | −0.021 | 0.0008 |
| Our DFT code | r2scan+rvv10 | 500 | Zr5N24Xe12Se4Cl12 | 31.732 | 7 | −130077.02619 | 0.1746 2.3417 | −0.009 | 0.0003 |
| Our DFT code | r2scan+rvv10 | 500 | Zr5N24Xe12Se4Cl12 | 31.724 | 7 | −130077.02861 | 0.1712 2.3411 | −0.016 | 0.0002 |
| Our DFT code | r2scan+rvv10 | 500 | Zr5N24Xe12Se4Cl12 | 32.075 | 7 | −130077.00566 | 0.0569 2.2311 | −0.053 | 0.0003 |
| Our DFT code | r2scan+rvv10 | 500 | Zr5N24Xe12Se4Cl12 | 31.975 | 7 | −130077.00758 | 0.0775 2.2504 | −0.028 | 0.0003 |
| Our DFT code | r2scan+rvv10 | 500 | Zr5N24Xe12Se4Cl12 | 31.962 | 7 | −130077.00748 | 0.0837 2.2550 | −0.019 | 0.0005 |
| Our DFT code | r2scan+rvv10 | 500 | Zr5N24Xe12Se4Cl12 | 31.979 | 7 | −130077.00783 | 0.0788 2.2508 | −0.025 | 0.0013 |
| Our DFT code | r2scan+rvv10 | 500 | Zr5N24Xe12Se4Cl12 | 31.846 | 7 | −130077.02213 | 0.1339 2.3039 | −0.030 | 0.0002 |
| Our DFT code | r2scan+rvv10 | 500 | Zr5N24Xe12Se4Cl12 | 31.794 | 7 | −130077.02303 | 0.1382 2.3113 | −0.023 | 0.0004 |
| Our DFT code | r2scan+rvv10 | 500 | Zr5N24Xe12Se4Cl12 | 31.849 | 7 | −130077.01322 | 0.1101 2.2857 | −0.025 | 0.0008 |
| Our DFT code | r2scan+rvv10 | 500 | Zr5N24Xe12Se4Cl12 | 31.950 | 7 | −130077.01256 | 0.1052 2.2740 | −0.032 | 0.0003 |
| Our DFT code | r2scan+rvv10 | 500 | Zr5N24Xe12Se4Cl12 | 31.902 | 7 | −130077.01550 | 0.1042 2.2779 | −0.028 | 0.0001 |
| Our DFT code | r2scan+rvv10 | 500 | Zr5N24Xe12Se4Cl12 | 31.817 | 7 | −130077.01452 | 0.1177 2.2914 | −0.016 | 0.0016 |
| Our DFT code | r2scan+rvv10 | 500 | Zr5N24Xe12Se4Cl12 | 31.874 | 7 | −130077.01586 | 0.1084 2.2821 | −0.024 | 0.0006 |
| Our DFT code | r2scan+rvv10 | 500 | Zr5N24Xe12Se4Cl12 | 31.948 | 7 | −130077.00759 | 0.0836 2.2566 | −0.023 | 0.0007 |
| Our DFT code | r2scan+rvv10 | 500 | Zr5N24Xe12Se4Cl12 | 31.982 | 7 | −130077.00779 | 0.0779 2.2499 | −0.026 | 0.0005 |
| Our DFT code | r2scan+rvv10 | 500 | Zr5N24Xe12Se4Cl12 | 32.086 | 7 | −130076.99893 | 0.0492 2.2194 | −0.028 | 0.0011 |
| Our DFT code | r2scan+rvv10 | 500 | Zr5N24Xe12Se4Cl12 | 32.095 | 7 | −130076.99917 | 0.0471 2.2181 | −0.029 | 0.0002 |
| Our DFT code | r2scan+rvv10 | 500 | Zr5N24Xe12Se4Cl12 | 32.202 | 7 | −130076.98978 | 0.0177 2.1876 | −0.032 | 0.0006 |
| Our DFT code | r2scan+rvv10 | 500 | Zr5N24Xe12Se4Cl12 | 32.198 | 7 | −130076.98986 | 0.0192 2.1893 | −0.031 | 0.0004 |
| Our DFT code | r2scan+rvv10 | 500 | Zr5N24Xe12Se4Cl12 | 32.295 | 7 | −130076.97960 | −0.0080 2.1613 | −0.035 | 0.0006 |
| Our DFT code | r2scan+rvv10 | 500 | Zr5N24Xe12Se4Cl12 | 32.273 | 7 | −130076.97979 | −0.0047 2.1655 | −0.034 | 0.0004 |
| Our DFT code | r2scan+rvv10 | 500 | Zr5N24Xe12Se4Cl12 | 32.340 | 7 | −130077.00150 | −0.0417 2.1343 | −0.079 | 0.0002 |
| Our DFT code | r2scan+rvv10 | 500 | Zr5N24Xe12Se4Cl12 | 31.765 | 7 | −130077.01063 | 0.0822 2.2583 | −0.008 | 0.0001 |
| Our DFT code | r2scan+rvv10 | 500 | Zr5N24Xe12Se4Cl12 | 31.852 | 7 | −130077.01357 | 0.0608 2.2362 | −0.018 | 0.0004 |
| Our DFT code | r2scan+rvv10 | 500 | Zr5N24Xe12Se4Cl12 | 31.844 | 7 | −130077.01383 | 0.0633 2.2392 | −0.019 | 0.0005 |
| Our DFT code | r2scan+rvv10 | 500 | Zr5N24Xe12Se4Cl12 | 32.236 | 7 | −130076.98493 | 0.0073 2.1775 | −0.032 | 0.0007 |
| Our DFT code | r2scan+rvv10 | 500 | Zr5N24Xe12Se4Cl12 | 32.307 | 7 | −130077.00199 | −0.0303 2.1445 | −0.073 | 0.0009 |
| Our DFT code | r2scan+rvv10 | 500 | Zr5N24Xe12Se4Cl12 | 31.704 | 7 | −130077.01199 | 0.1004 2.2765 | 0.001 | 0.0021 |
| Our DFT code | r2scan+rvv10 | 500 | Zr5N24Xe12Se4Cl12 | 31.819 | 7 | −130077.01573 | 0.0721 2.2472 | −0.012 | 0.0002 |
| Our DFT code | r2scan+rvv10 | 500 | Zr5N24Xe12Se4Cl12 | 31.794 | 7 | −130077.01597 | 0.0780 2.2533 | −0.010 | 0.0005 |
